# Inelastic neutron scattering: Ga3CoCl6, polymorph S8

The nominal charges in Ga3CoCl6 are Ga +1, Co +3 and Cl -1.

Inelastic neutron scattering of polymorph S8: peaks of a powder's coherent one-phonon spectrum at 20 K, from the learned potential's phonons, averaged over Q from 2 to 10 1/Å
Polymorph S8's values are those of ordering S8 (P1, 40 atoms) alone. It stands for 100% of the weight at 300 K, which is its own and that of any other orderings that weren't calculated and are assigned to it. It is periodic, so disorder among the sites isn't included.
A peak is a bin, 0.71 meV wide, that stands over three combined standard errors above the dip between it and any higher one. The search starts after the first bin that lies wholly above 0.1 THz, and at most the ten highest are listed.
| Energy (meV) | THz | S (fm² per meV and atom) | Standard error of S over ten batches of directions |
| --- | --- | --- | --- |
| 2.5 | 0.60 | 0.6528 | ±0.0066 |
| 5.3 | 1.29 | 0.5614 | ±0.0052 |
| 6.7 | 1.63 | 0.4749 | ±0.0100 |
| 9.6 | 2.32 | 0.4618 | ±0.0040 |
| 12.4 | 3.00 | 0.3960 | ±0.0040 |
| 17.4 | 4.20 | 0.2422 | ±0.0027 |
| 19.5 | 4.72 | 0.2570 | ±0.0044 |
| 22.4 | 5.41 | 0.1227 | ±0.0023 |
| 25.2 | 6.09 | 0.1400 | ±0.0027 |
| 26.6 | 6.44 | 0.1252 | ±0.0025 |

Limits and warnings
The bars cover the sampling alone. Incoherent scattering, absorption, scattering by several phonons and the modes' widths are left out, as is which Q and E an instrument can reach.
In S8 45% of the rms force at 600 K isn't harmonic, so its values at that temperature and above are rough.
For Cl in S8 40% of the rms force isn't harmonic at 300 K, so that element's motion is rough from there.
No separate long-range electric term is added to the phonons, so the splitting of longitudinal from transverse optical modes is missing at Γ and rough near it.
The potential has no spins, and magnetic scattering is left out.

Wall time and hardware
The phonons, the pair distributions and the neutron spectra together, in the learned potential, for S8 (40 atoms in the cell): 41 s on one H100 and 20 CPU cores, both shared with up to five other calculations.
